# Searches of neighbouring compositions: BaZn3Au5

DFT here is VASP in r²SCAN+rVV10. “The potential” is a learned interatomic potential.

ZnAu, as DFT relaxed it:
I41/amd (origin choice 1); a 3.856, b 3.856, c 8.307, α 90.0, β 90.0, γ 90.0
Zn 4a 0.500 0.000 0.750
Au 4b 0.500 0.500 0.000
Zn has 12 neighbours at 2.73–2.83 Å; Au has 12 neighbours at 2.73–2.83 Å.

The relaxation of ZnAu on the coarser k-mesh, printed by the script:
step   energy/eV  volume/Å³  force/(eV/Å)  pressure/GPa  cycles
   1  -116.71833     61.382             0         0.899      10
   2  -116.73189     61.731             0         0.044      11
   3  -116.73195     61.754             0         -0.01      11

VASP's OSZICAR for ZnAu, on the final 10×10×8 k-mesh:
       N       E                     dE             d eps       ncg     rms          rms(c)
DAV:   1    -0.116794866659E+03   -0.11679E+03   -0.17307E+00 30136   0.387E+01    0.501E+00
DAV:   2    -0.116698005705E+03    0.96861E-01   -0.52590E-01 27800   0.300E+01    0.331E+00
DAV:   3    -0.116701724172E+03   -0.37185E-02   -0.46616E-02 32176   0.865E+00    0.177E+00
DAV:   4    -0.116701520538E+03    0.20363E-03   -0.12871E-02 31560   0.379E+00    0.793E-02
DAV:   5    -0.116701469162E+03    0.51375E-04   -0.10430E-03 31816   0.878E-01    0.427E-02
DAV:   6    -0.116701456542E+03    0.12621E-04   -0.81559E-05 29320   0.141E-01    0.267E-02
DAV:   7    -0.116701431696E+03    0.24845E-04   -0.54069E-06 22336   0.455E-02    0.278E-03
DAV:   8    -0.116701430972E+03    0.72420E-06   -0.16129E-06 14496   0.388E-02
   1 F= -.11670143E+03 E0= -.11669907E+03  d E =-.472749E-02

BaZn4Au5, as DFT relaxed it:
P1; a 5.335, b 7.140, c 15.483, α 97.4, β 91.8, γ 90.2
Ba 0.333 0.657 0.979
Ba 0.879 0.764 0.369
Ba 0.796 0.066 0.667
Zn 0.602 0.008 0.176
Zn 0.102 0.007 0.176
Zn 0.100 0.395 0.181
Zn 0.601 0.395 0.183
Zn 0.430 0.615 0.488
Zn 0.619 0.271 0.451
Zn 0.097 0.288 0.453
Zn 0.835 0.351 0.028
Zn 0.082 0.131 0.907
Zn 0.572 0.132 0.908
Zn 0.566 0.580 0.729
Zn 0.054 0.572 0.736
Au 0.341 0.186 0.058
Au 0.357 0.453 0.335
Au 0.845 0.676 0.128
Au 0.838 0.974 0.028
Au 0.356 0.714 0.217
Au 0.863 0.230 0.299
Au 0.236 0.766 0.623
Au 0.361 0.985 0.501
Au 0.366 0.051 0.327
Au 0.317 0.341 0.607
Au 0.822 0.507 0.578
Au 0.823 0.419 0.860
Au 0.319 0.895 0.794
Au 0.318 0.298 0.788
Au 0.819 0.813 0.851
Ba has 12 to 22 neighbours at 3.22–4.87 Å; Zn has 8 to 12 neighbours at 2.47–4.10 Å; Au has 8 to 12 neighbours at 2.47–4.06 Å.

The relaxation of BaZn4Au5 on the coarser k-mesh, printed by the script:
step   energy/eV  volume/Å³  force/(eV/Å)  pressure/GPa  cycles
   1  -938.11509    579.921        0.1552         0.806      22
   2  -938.14736    584.685        0.0241        -0.058      14

VASP's OSZICAR for BaZn4Au5, on the final 6×5×2 k-mesh:
       N       E                     dE             d eps       ncg     rms          rms(c)
DAV:   1    -0.945226763361E+03   -0.94523E+03   -0.26783E+01 27080   0.143E+02    0.147E+01
DAV:   2    -0.942507539372E+03    0.27192E+01   -0.44389E+01 25240   0.198E+02    0.151E+01
DAV:   3    -0.937571914880E+03    0.49356E+01   -0.16101E+01 28424   0.682E+01    0.936E+00
DAV:   4    -0.938115936361E+03   -0.54402E+00   -0.39049E+00 27600   0.142E+01    0.146E+01
DAV:   5    -0.938141418776E+03   -0.25482E-01   -0.44391E-01 27680   0.987E+00    0.102E+01
DAV:   6    -0.938105886845E+03    0.35532E-01   -0.16848E-01 29600   0.802E+00    0.662E+00
DAV:   7    -0.938085697608E+03    0.20189E-01   -0.56645E-02 27376   0.633E+00    0.517E+00
DAV:   8    -0.938070918162E+03    0.14779E-01   -0.36132E-02 30720   0.350E+00    0.436E+00
DAV:   9    -0.938065394980E+03    0.55232E-02   -0.16513E-02 30960   0.108E+00    0.375E+00
DAV:  10    -0.938060918208E+03    0.44768E-02   -0.40990E-03 30240   0.585E-01    0.329E+00
DAV:  11    -0.938047064956E+03    0.13853E-01   -0.14515E-02 29464   0.220E+00    0.208E+00
DAV:  12    -0.938040199414E+03    0.68655E-02   -0.25132E-02 31264   0.238E+00    0.778E-01
DAV:  13    -0.938041230170E+03   -0.10308E-02   -0.89852E-03 29424   0.876E-01    0.689E-01
DAV:  14    -0.938041267563E+03   -0.37393E-04   -0.85649E-04 26544   0.294E-01    0.663E-01
DAV:  15    -0.938041856966E+03   -0.58940E-03   -0.49713E-04 25080   0.617E-01    0.790E-01
DAV:  16    -0.938044155166E+03   -0.22982E-02   -0.35134E-03 28344   0.159E+00    0.966E-01
DAV:  17    -0.938041030670E+03    0.31245E-02   -0.46147E-03 27600   0.122E+00    0.271E-01
DAV:  18    -0.938041003825E+03    0.26845E-04   -0.11348E-03 29776   0.414E-01    0.249E-01
DAV:  19    -0.938040937655E+03    0.66170E-04   -0.88647E-05 20032   0.124E-01    0.198E-01
DAV:  20    -0.938040651748E+03    0.28591E-03   -0.44349E-04 24008   0.502E-01    0.139E-01
DAV:  21    -0.938040546603E+03    0.10515E-03   -0.32750E-04 29840   0.277E-01    0.738E-02
DAV:  22    -0.938040509861E+03    0.36741E-04   -0.12955E-04 19040   0.148E-01    0.662E-02
DAV:  23    -0.938040504550E+03    0.53108E-05   -0.31381E-05 13784   0.703E-02
   1 F= -.93804050E+03 E0= -.93801804E+03  d E =-.449246E-01

Ba2Zn5Au11, as DFT relaxed it:
P1; a 5.460, b 8.058, c 8.090, α 89.2, β 87.0, γ 89.7
Ba 0.372 0.108 0.598
Ba 0.861 0.596 0.109
Zn 0.604 0.494 0.742
Zn 0.614 0.003 0.000
Zn 0.111 0.229 0.238
Zn 0.112 0.005 0.006
Zn 0.097 0.735 0.493
Au 0.337 0.481 0.367
Au 0.853 0.239 0.850
Au 0.849 0.377 0.480
Au 0.119 0.515 0.725
Au 0.382 0.761 0.872
Au 0.607 0.726 0.517
Au 0.367 0.848 0.237
Au 0.340 0.305 0.956
Au 0.890 0.860 0.766
Au 0.877 0.953 0.311
Au 0.613 0.228 0.227
Ba has 20 neighbours at 3.32–3.96 Å; Zn has 9 or 11 neighbours at 2.57–3.66 Å; Au has 9 to 11 neighbours at 2.57–3.96 Å.

The relaxation of Ba2Zn5Au11 on the coarser k-mesh, printed by the script:
step   energy/eV  volume/Å³  force/(eV/Å)  pressure/GPa  cycles
   1  -648.25407    351.616        0.1641          1.42      15
   2  -648.29909    354.868        0.0323         0.139      13
   3  -648.30193    355.829        0.0177        -0.094      14
   4  -648.30277    355.454        0.0114        -0.024      16

VASP's OSZICAR for Ba2Zn5Au11, on the final 6×4×4 k-mesh:
       N       E                     dE             d eps       ncg     rms          rms(c)
DAV:   1    -0.648806466630E+03   -0.64881E+03   -0.10367E+01 29624   0.216E+01    0.943E+00
DAV:   2    -0.648271085356E+03    0.53538E+00   -0.18700E+00 29576   0.192E+01    0.946E+00
DAV:   3    -0.648280566349E+03   -0.94810E-02   -0.32557E-01 31000   0.811E+00    0.681E+00
DAV:   4    -0.648288686016E+03   -0.81197E-02   -0.19225E-01 26416   0.149E+01    0.692E-01
DAV:   5    -0.648272332944E+03    0.16353E-01   -0.75530E-02 27080   0.105E+01    0.258E-01
DAV:   6    -0.648274488240E+03   -0.21553E-02   -0.24538E-02 31552   0.160E+00    0.146E-01
DAV:   7    -0.648274629341E+03   -0.14110E-03   -0.29949E-03 27640   0.111E+00    0.104E-01
DAV:   8    -0.648274661262E+03   -0.31921E-04   -0.10867E-03 24992   0.961E-01    0.525E-02
DAV:   9    -0.648274666139E+03   -0.48776E-05   -0.28531E-04 25216   0.381E-01    0.283E-02
DAV:  10    -0.648274662269E+03    0.38702E-05   -0.57504E-05 18672   0.209E-01    0.126E-02
DAV:  11    -0.648274663422E+03   -0.11534E-05   -0.44466E-05 17232   0.891E-02
   1 F= -.64827466E+03 E0= -.64826006E+03  d E =-.292083E-01

Zn3Au4, as DFT relaxed it:
R-3; a 11.849, b 11.849, c 5.442, α 90.0, β 90.0, γ 120.0
Zn 18f 0.717 0.152 0.023
Au 3b 0.000 0.000 0.500
Au 3a 0.000 0.000 0.000
Au 18f 0.132 0.414 0.483
Zn has 9 neighbours at 2.68–3.02 Å; Au has 12 or 14 neighbours at 2.68–3.23 Å.

The relaxation of Zn3Au4 on the coarser k-mesh, printed by the script:
step   energy/eV  volume/Å³  force/(eV/Å)  pressure/GPa  cycles
   1  -449.10467    224.519         0.029        -2.407      12
   2  -449.13886    220.333        0.0032         0.106      13
   3  -449.13901    220.467        0.0024        -0.856      17
   4  -449.13722     220.07        0.0078          0.33      15
   5    -449.139    220.307        0.0027         0.333      17
   6  -449.13904    220.389        0.0019         0.195      26
   7  -449.13908    220.496        0.0014         0.098      18
   8  -449.13907    220.605        0.0009        -0.164      17
   9  -449.13908    220.536        0.0004         0.041      23

VASP's OSZICAR for Zn3Au4, on the final 7×6×6 k-mesh:
       N       E                     dE             d eps       ncg     rms          rms(c)
DAV:   1    -0.449183803584E+03   -0.44918E+03   -0.48990E+00 42104   0.530E+01    0.776E+00
DAV:   2    -0.449062737529E+03    0.12107E+00   -0.30302E+00 48560   0.416E+01    0.909E+00
DAV:   3    -0.449093099655E+03   -0.30362E-01   -0.31797E-01 53816   0.668E+00    0.829E+00
DAV:   4    -0.449088446539E+03    0.46531E-02   -0.30817E-02 59192   0.298E+00    0.277E+00
DAV:   5    -0.449087385290E+03    0.10612E-02   -0.11236E-02 52504   0.178E+00    0.125E+00
DAV:   6    -0.449087310272E+03    0.75017E-04   -0.22925E-03 49928   0.904E-01    0.778E-01
DAV:   7    -0.449087363937E+03   -0.53665E-04   -0.11411E-03 44360   0.539E-01    0.427E-01
DAV:   8    -0.449087469976E+03   -0.10604E-03   -0.10080E-04 52216   0.220E-01    0.246E-01
DAV:   9    -0.449087531011E+03   -0.61035E-04   -0.47212E-05 41104   0.762E-02    0.137E-01
DAV:  10    -0.449087558999E+03   -0.27988E-04   -0.33558E-06 19768   0.244E-02    0.975E-02
DAV:  11    -0.449087608668E+03   -0.49669E-04   -0.63781E-06 21336   0.408E-02    0.320E-02
DAV:  12    -0.449087625447E+03   -0.16779E-04   -0.81090E-06 22104   0.291E-02    0.138E-02
DAV:  13    -0.449087625173E+03    0.27342E-06   -0.30918E-06 19280   0.238E-02
   1 F= -.44908763E+03 E0= -.44907744E+03  d E =-.203650E-01

Zn3Au2, as DFT relaxed it:
Cmcm; a 13.809, b 4.867, c 4.507, α 90.0, β 90.0, γ 90.0
Zn 8g 0.702 0.180 0.250
Zn 4c 0.000 0.308 0.750
Au 8g 0.896 0.800 0.750
Zn has 12 neighbours at 2.68–2.93 Å; Au has 12 neighbours at 2.68–2.98 Å.

The relaxation of Zn3Au2 on the coarser k-mesh, printed by the script:
step   energy/eV  volume/Å³  force/(eV/Å)  pressure/GPa  cycles
   1  -250.71638    153.567        0.1507        -1.694      12
   2  -250.74305    151.226        0.0136         0.117      15
   3  -250.74325    151.329        0.0018         0.283      19
   4  -250.73189    152.718         0.076        -1.182      16
   5  -250.74306     151.52        0.0053        -0.172      15
   6  -250.74315    151.444        0.0017         0.111      19

VASP's OSZICAR for Zn3Au2, on the final 8×7×5 k-mesh:
       N       E                     dE             d eps       ncg     rms          rms(c)
DAV:   1    -0.250807638018E+03   -0.25081E+03   -0.24524E+00 26944   0.431E+01    0.780E+00
DAV:   2    -0.250767231290E+03    0.40407E-01   -0.71003E-01 25800   0.353E+01    0.435E+00
DAV:   3    -0.250775348803E+03   -0.81175E-02   -0.12467E-01 25208   0.139E+01    0.161E+00
DAV:   4    -0.250776449636E+03   -0.11008E-02   -0.53620E-02 22024   0.104E+01    0.171E-01
DAV:   5    -0.250777858076E+03   -0.14084E-02   -0.17876E-02 23216   0.372E+00    0.148E-01
DAV:   6    -0.250778476980E+03   -0.61890E-03   -0.75530E-03 18408   0.220E+00    0.114E-01
DAV:   7    -0.250778524713E+03   -0.47732E-04   -0.18869E-03 22736   0.182E+00    0.386E-02
DAV:   8    -0.250778559384E+03   -0.34671E-04   -0.64746E-04 22440   0.922E-01    0.371E-02
DAV:   9    -0.250778589526E+03   -0.30142E-04   -0.30541E-04 19184   0.234E-01    0.557E-02
DAV:  10    -0.250778587606E+03    0.19201E-05   -0.42108E-06 11376   0.435E-02
   1 F= -.25077859E+03 E0= -.25077259E+03  d E =-.119953E-01

The lowest states of the two searches for ZnAu, in the potential:
group    atoms  Å³/atom  meV/atom
I41/amd      4    15.35       0.0
I41/amd      4    15.35       0.0
R-3         26    15.43       1.2
R-3         26    15.43       1.2
P213         8    15.56       2.1
P213         8    15.56       2.1
P21/c        8    15.40       3.1
P21/c        8    15.41       3.1
Pm-3m        2    15.33       6.0
Pm-3m        2    15.33       6.0
Cmmm         4    15.33       6.4
Cmmm         4    15.33       6.4

The lowest of them:
I41/amd (origin choice 1); a 3.814, b 3.814, c 8.441, α 90.0, β 90.0, γ 90.0
Zn 4a 0.500 0.000 0.750
Au 4b 0.500 0.500 0.000
Zn has 12 neighbours at 2.70–2.84 Å; Au has 12 neighbours at 2.70–2.84 Å.

The lowest states of the two searches for BaZn2Au5, in the potential:
group  atoms  Å³/atom  meV/atom
Pnma      32    19.78       0.0
Pm        24    19.90       0.0
P21/m     16    19.85       1.6
Pm        24    19.90       2.2
Pm        32    19.87       5.9
Pm        32    19.85       6.9
Pm        32    19.87       8.3
P1        32    19.86       9.0
Pm        32    19.89       9.3
Pm        32    19.88      10.9
Pm        32    19.89      11.0
Pm        32    19.92      11.6

The lowest of them:
Pnma; a 8.702, b 6.989, c 10.406, α 90.0, β 90.0, γ 90.0
Ba 4c 0.265 0.750 0.113
Zn 4c 0.826 0.250 0.250
Zn 4c 0.920 0.750 0.893
Au 8d 0.394 0.951 0.392
Au 8d 0.923 0.545 0.668
Au 4c 0.139 0.750 0.501
Ba has 21 neighbours at 3.40–3.86 Å; Zn has 12 neighbours at 2.61–3.86 Å; Au has 11 neighbours at 2.61–3.78 Å.

The lowest states of the two searches for BaZn4Au5, in the potential:
group  atoms  Å³/atom  meV/atom
P1        30    19.33       0.0
P1        30    19.12       5.8
P1        30    19.16       6.6
P1        30    19.34      10.8
P1        30    19.16      13.3
Cm        30    19.01      14.2
Cm        30    19.06      14.4
P1        30    19.23      17.2
P1        30    18.50      17.5
P1        30    19.17      18.2
P1        20    18.46      18.6
P1        20    18.53      19.1

The lowest of them:
P1; a 5.326, b 7.085, c 15.496, α 97.1, β 91.8, γ 90.4
Ba 0.333 0.658 0.978
Ba 0.878 0.760 0.368
Ba 0.797 0.067 0.668
Zn 0.602 0.008 0.176
Zn 0.102 0.007 0.177
Zn 0.099 0.394 0.181
Zn 0.601 0.394 0.184
Zn 0.426 0.617 0.488
Zn 0.618 0.270 0.452
Zn 0.098 0.289 0.453
Zn 0.834 0.353 0.028
Zn 0.081 0.133 0.907
Zn 0.572 0.131 0.907
Zn 0.568 0.583 0.728
Zn 0.056 0.571 0.736
Au 0.340 0.186 0.057
Au 0.358 0.450 0.334
Au 0.846 0.677 0.128
Au 0.840 0.973 0.028
Au 0.356 0.713 0.217
Au 0.862 0.227 0.301
Au 0.240 0.769 0.624
Au 0.354 0.987 0.502
Au 0.366 0.049 0.328
Au 0.321 0.345 0.607
Au 0.827 0.508 0.577
Au 0.822 0.420 0.859
Au 0.318 0.894 0.795
Au 0.319 0.295 0.786
Au 0.819 0.813 0.851
Ba has 12 to 22 neighbours at 3.21–4.91 Å; Zn has 8 to 12 neighbours at 2.48–4.11 Å; Au has 8 to 12 neighbours at 2.48–4.04 Å.

The lowest of them:
P4/mnc; a 7.948, b 7.948, c 5.402, α 90.0, β 90.0, γ 90.0
Ba 2a 0.500 0.500 0.500
Zn 8g 0.117 0.617 0.250
Au 8h 0.354 0.780 0.000
Ba has 20 neighbours at 3.31–3.69 Å; Zn has 11 neighbours at 2.62–3.46 Å; Au has 9 neighbours at 2.62–3.69 Å.

The lowest states of the two searches for BaZn5Au6, in the potential:
group  atoms  Å³/atom  meV/atom
C2/c      24    18.17       0.0
P1        24    18.13       2.4
C2/m      12    18.12       2.6
C2/m      12    18.12       2.6
P21       24    18.43       3.2
P1        24    18.05       3.9
P1        24    18.46       4.1
P21       24    18.51       4.2
P21       24    18.52       6.3
P21/m     24    18.66       6.9
Cm        12    18.15       7.6
P21/m     24    18.67       7.9

The lowest of them:
C2/c; a 11.960, b 7.960, c 9.215, α 90.0, β 96.0, γ 90.0
Ba 4c 0.250 0.750 0.500
Zn 8f 0.320 0.917 0.833
Zn 8f 0.440 0.349 0.502
Zn 4e 0.500 0.841 0.250
Au 8f 0.113 0.964 0.733
Au 8f 0.707 0.144 0.877
Au 4b 0.500 0.000 0.500
Au 4e 0.500 0.221 0.250
Ba has 18 neighbours at 3.22–3.79 Å; Zn has 8 to 12 neighbours at 2.58–4.03 Å; Au has 10 to 12 neighbours at 2.58–3.66 Å.

The lowest states of the two searches for BaZn6Au7, in the potential:
group  atoms  Å³/atom  meV/atom
P1        56    17.87       0.0
P1        56    17.85       0.1
P1        56    17.86       1.0
P1        56    17.88       2.2
P1        56    17.84       3.1
P1        56    17.87       3.2
Cc        28    17.86       7.7
P1        28    17.86      11.3
Pm        56    17.89      12.5
P1        56    17.89      12.7
P1        28    17.91      13.2
P-1       56    17.89      13.3

The lowest of them:
P1; a 8.885, b 8.923, c 12.628, α 89.9, β 89.9, γ 88.3
Ba 0.490 0.002 0.259
Ba 0.487 0.006 0.748
Ba 0.988 0.505 0.754
Ba 0.985 0.508 0.253
Zn 0.489 0.506 0.508
Zn 0.789 0.566 0.505
Zn 0.672 0.320 0.622
Zn 0.169 0.187 0.384
Zn 0.306 0.690 0.392
Zn 0.809 0.826 0.622
Zn 0.808 0.824 0.384
Zn 0.989 0.006 0.502
Zn 0.670 0.321 0.391
Zn 0.304 0.692 0.621
Zn 0.187 0.447 0.505
Zn 0.167 0.186 0.622
Zn 0.809 0.184 0.119
Zn 0.165 0.823 0.886
Zn 0.166 0.828 0.118
Zn 0.659 0.676 0.888
Zn 0.804 0.182 0.886
Zn 0.315 0.333 0.126
Zn 0.316 0.335 0.887
Zn 0.923 0.705 0.005
Zn 0.488 0.506 0.010
Zn 0.056 0.302 0.004
Zn 0.285 0.074 0.004
Zn 0.686 0.940 0.005
Au 0.872 0.134 0.318
Au 0.105 0.887 0.691
Au 0.280 0.956 0.504
Au 0.123 0.139 0.180
Au 0.871 0.124 0.690
Au 0.849 0.869 0.826
Au 0.863 0.884 0.185
Au 0.126 0.142 0.825
Au 0.698 0.056 0.503
Au 0.986 0.005 0.999
Au 0.936 0.307 0.505
Au 0.041 0.707 0.503
Au 0.545 0.793 0.506
Au 0.433 0.218 0.506
Au 0.370 0.633 0.821
Au 0.608 0.370 0.191
Au 0.605 0.377 0.821
Au 0.627 0.618 0.684
Au 0.114 0.886 0.317
Au 0.360 0.638 0.190
Au 0.349 0.394 0.683
Au 0.621 0.613 0.329
Au 0.665 0.681 0.117
Au 0.353 0.396 0.328
Au 0.423 0.817 0.999
Au 0.543 0.200 0.005
Au 0.798 0.440 0.999
Au 0.183 0.561 0.005
Ba has 24 neighbours at 3.45–3.80 Å; Zn has 10 to 12 neighbours at 2.56–3.76 Å; Au has 11 or 12 neighbours at 2.56–3.80 Å.

The lowest states of the two searches for Ba2Zn5Au7, in the potential:
group  atoms  Å³/atom  meV/atom
Pm        14    19.83       0.0
Pm        28    19.84       1.7
Pm        28    19.78       3.0
Pm        14    19.75       5.7
Pm        28    19.84       6.5
Pm        28    19.87       6.6
Pm        14    19.84       7.2
Pm        14    19.76      11.7
Pm        28    19.80      15.4
Pm        28    19.84      17.3
Pm        14    19.91      17.3
Pm        28    19.84      17.9

The lowest of them:
Pm; a 7.902, b 4.224, c 8.316, α 90.0, β 90.2, γ 90.0
Ba 1b 0.002 0.500 0.765
Ba 1a 0.502 0.000 0.262
Zn 1a 0.373 0.000 0.861
Zn 1a 0.094 0.000 0.132
Zn 1b 0.862 0.500 0.169
Zn 1b 0.436 0.500 0.613
Zn 1a 0.931 0.000 0.429
Au 1a 0.797 0.000 0.997
Au 1b 0.271 0.500 0.044
Au 1b 0.589 0.500 0.906
Au 1a 0.659 0.000 0.671
Au 1a 0.245 0.000 0.564
Au 1b 0.741 0.500 0.464
Au 1b 0.140 0.500 0.359
Ba has 15 or 20 neighbours at 3.14–4.22 Å; Zn has 10 or 11 neighbours at 2.60–3.78 Å; Au has 9 to 12 neighbours at 2.60–3.70 Å.

The lowest states of the two searches for Ba2Zn5Au8, in the potential:
group  atoms  Å³/atom  meV/atom
P1        30    19.60       0.0
P1        30    19.76       3.3
Cm        30    19.62       4.8
P1        30    19.75       5.2
P1        30    19.72       5.6
P1        30    19.72       5.7
P-1       15    20.29      19.7
P1        30    20.24      22.0
P1        15    20.19      24.0
Cm        15    19.83      24.5
P1        30    20.26      28.8
P1        30    20.31      28.9

The lowest of them:
P1; a 5.346, b 10.819, c 10.955, α 71.8, β 87.8, γ 77.7
Ba 0.190 0.983 0.039
Ba 0.692 0.976 0.543
Ba 0.983 0.479 0.282
Ba 0.406 0.466 0.801
Zn 0.507 0.819 0.844
Zn 0.381 0.150 0.234
Zn 0.872 0.145 0.240
Zn 0.001 0.810 0.852
Zn 0.081 0.702 0.469
Zn 0.790 0.260 0.599
Zn 0.589 0.701 0.490
Zn 0.426 0.705 0.264
Zn 0.821 0.570 0.970
Zn 0.299 0.260 0.616
Au 0.538 0.392 0.113
Au 0.941 0.480 0.593
Au 0.445 0.489 0.476
Au 0.563 0.276 0.380
Au 0.223 0.925 0.357
Au 0.744 0.884 0.274
Au 0.159 0.032 0.719
Au 0.638 0.066 0.811
Au 0.266 0.792 0.644
Au 0.962 0.261 0.819
Au 0.313 0.657 0.048
Au 0.115 0.160 0.444
Au 0.067 0.318 0.042
Au 0.765 0.774 0.071
Au 0.624 0.169 0.019
Au 0.820 0.672 0.719
Ba has 15 to 19 neighbours at 3.12–3.85 Å; Zn has 9 to 12 neighbours at 2.60–4.08 Å; Au has 8 to 12 neighbours at 2.60–3.85 Å.

The lowest states of the two searches for Ba2Zn5Au10, in the potential:
group  atoms  Å³/atom  meV/atom
P21/m     34    20.14       0.0
Pm        34    20.21       4.5
P1        34    20.21       8.0
P1        34    20.20       8.4
P1        34    20.17      10.8
P1        34    20.21      11.7
P1        34    19.97      18.2
Cm        17    20.27      18.3
P1        34    20.06      18.6
Cm        17    20.00      18.7
P1        34    19.98      20.0
P1        17    20.20      21.1

The lowest of them:
P21/m; a 4.582, b 11.150, c 13.404, α 90.0, β 90.6, γ 90.0
Ba 2e 0.779 0.750 0.411
Ba 2e 0.224 0.250 0.916
Zn 4f 0.746 0.946 0.635
Zn 2e 0.368 0.750 0.640
Zn 4f 0.747 0.564 0.862
Au 4f 0.721 0.368 0.754
Au 2e 0.383 0.750 0.857
Au 4f 0.247 0.557 0.538
Au 4f 0.233 0.525 0.750
Au 4f 0.245 0.552 0.965
Au 2e 0.877 0.750 0.735
Ba has 18 neighbours at 3.42–4.58 Å; Zn has 9 to 11 neighbours at 2.60–4.08 Å; Au has 9 to 13 neighbours at 2.60–4.15 Å.

The lowest states of the two searches for Ba2Zn5Au11, in the potential:
group  atoms  Å³/atom  meV/atom
P1        18    19.53       0.0
P21       36    19.56       2.4
P1        36    19.66       7.7
C2        18    19.64       7.8
C2        18    19.65       7.8
P1        18    19.56       9.5
P1        36    19.67       9.6
P1        18    19.64      11.1
P1        36    19.64      13.1
C2        18    19.78      14.0
P1        18    19.72      14.1
P1        36    19.71      15.1

The lowest of them:
P1; a 5.408, b 8.055, c 8.079, α 89.5, β 87.7, γ 89.5
Ba 0.371 0.107 0.599
Ba 0.861 0.597 0.110
Zn 0.603 0.495 0.739
Zn 0.612 0.002 0.998
Zn 0.113 0.229 0.237
Zn 0.110 0.002 0.004
Zn 0.102 0.734 0.493
Au 0.344 0.474 0.379
Au 0.855 0.240 0.854
Au 0.851 0.378 0.478
Au 0.113 0.513 0.727
Au 0.377 0.762 0.864
Au 0.610 0.727 0.512
Au 0.368 0.858 0.240
Au 0.343 0.309 0.955
Au 0.882 0.855 0.765
Au 0.875 0.953 0.313
Au 0.614 0.229 0.225
Ba has 20 neighbours at 3.31–3.91 Å; Zn has 9 or 11 neighbours at 2.57–3.64 Å; Au has 9 to 12 neighbours at 2.57–3.91 Å.

The lowest states of the two searches for Ba2Zn7Au9, in the potential:
group  atoms  Å³/atom  meV/atom
P1        36    19.71       0.0
P1        18    19.61       0.1
P1        18    19.52       2.3
P1        36    19.69       4.3
P1        18    19.52       6.6
P1        36    19.60       7.1
P1        18    19.63       7.3
P1        36    19.73       7.9
P1        18    19.67       9.5
P1        36    19.22       9.5
P1        18    19.16       9.6
P1        18    19.08      10.2

The lowest of them:
P1; a 6.668, b 8.867, c 13.432, α 70.7, β 82.0, γ 71.2
Ba 0.927 0.366 0.504
Ba 0.405 0.868 0.767
Ba 0.919 0.365 0.003
Ba 0.412 0.869 0.277
Zn 0.943 0.898 0.629
Zn 0.216 0.524 0.764
Zn 0.691 0.832 0.994
Zn 0.642 0.400 0.779
Zn 0.116 0.696 0.517
Zn 0.399 0.321 0.651
Zn 0.286 0.963 0.015
Zn 0.947 0.901 0.130
Zn 0.210 0.543 0.262
Zn 0.682 0.829 0.501
Zn 0.634 0.412 0.275
Zn 0.909 0.036 0.408
Zn 0.111 0.688 0.016
Zn 0.385 0.334 0.149
Au 0.589 0.118 0.546
Au 0.849 0.614 0.682
Au 0.055 0.270 0.761
Au 0.262 0.962 0.507
Au 0.478 0.615 0.597
Au 0.773 0.107 0.729
Au 0.942 0.749 0.837
Au 0.417 0.185 0.866
Au 0.944 0.022 0.921
Au 0.394 0.475 0.939
Au 0.565 0.115 0.055
Au 0.847 0.619 0.182
Au 0.044 0.269 0.265
Au 0.468 0.634 0.092
Au 0.765 0.118 0.224
Au 0.939 0.765 0.339
Au 0.406 0.206 0.362
Au 0.393 0.477 0.442
Ba has 16 to 21 neighbours at 3.32–4.08 Å; Zn has 9 to 11 neighbours at 2.53–3.96 Å; Au has 10 neighbours at 2.53–3.72 Å.

The lowest states of the two searches for Ba3Zn8Au13, in the potential:
group  atoms  Å³/atom  meV/atom
P1        24    19.95       0.0
P1        48    19.91       0.7
P1        48    19.90       3.0
Cm        24    19.45       3.6
P1        48    19.88       4.0
P1        24    19.91       4.1
P1        48    19.96       4.2
Cm        24    19.45       7.0
Cm        24    19.45       7.2
Cm        24    19.47       7.9
Cm        24    19.48       8.7
Cm        24    19.44       9.6

The lowest of them:
P1; a 5.267, b 6.987, c 13.141, α 83.4, β 85.3, γ 89.3
Ba 0.507 0.110 0.280
Ba 0.522 0.265 0.612
Ba 0.077 0.720 0.924
Zn 0.318 0.190 0.992
Zn 0.290 0.635 0.204
Zn 0.958 0.396 0.331
Zn 0.776 0.646 0.198
Zn 0.756 0.778 0.534
Zn 0.272 0.792 0.542
Zn 0.598 0.432 0.845
Zn 0.821 0.188 0.997
Au 0.043 0.958 0.139
Au 0.974 0.556 0.701
Au 0.518 0.611 0.382
Au 0.016 0.102 0.468
Au 0.061 0.476 0.502
Au 0.014 0.802 0.348
Au 0.996 0.965 0.686
Au 0.105 0.231 0.820
Au 0.491 0.747 0.718
Au 0.605 0.032 0.843
Au 0.556 0.480 0.050
Au 0.555 0.876 0.060
Au 0.045 0.355 0.138
Ba has 15 or 18 neighbours at 3.19–4.63 Å; Zn has 9 to 12 neighbours at 2.48–4.14 Å; Au has 9 to 12 neighbours at 2.48–3.90 Å.

Further known sources of error: the mesh of k-points or wave vectors.
